# A search for the easiest sulfiding for F3-1: Th4Sc2Pd2O13

Its self-consistent runs, the preliminary ones and those for corrections included. Energies and band edges depend on the cutoff and k-points, and different programs and functionals share no zero
| Program | Functional | Cutoff (eV) | Cell | Å³/atom | k-points | Energy (eV) | Pressure (GPa) | Largest force (eV/Å) |
| --- | --- | --- | --- | --- | --- | --- | --- | --- |
| VASP | r2scan+rvv10 (spin) | 500 | Pd2O2 | 12.539 | 18 | −56.13627 |  | 0.0000 |
| VASP | r2scan+rvv10 | 600 | Pd2O2 | 12.369 | 24 | −56.15381 | 0.167 | 0.0000 |
| VASP | r2scan+rvv10 (spin) | 500 | Pd2O2 | 12.369 | 40 | −56.13822 |  | 0.0000 |
| VASP | r2scan+rvv10 | 500 | Pd2O2 | 12.369 | 40 | −56.13822 |  | 0.0000 |
| VASP | r2scan+rvv10 (spin) | 500 | Pd4O4 | 12.369 | 20 | −112.27782 |  | 0.0000 |
| VASP | r2scan+rvv10 | 600 | Pd2O2 | 12.369 | 216 | −56.14972 | 0.126 | 0.0000 |
| VASP | r2scan+rvv10 (spin) | 500 | Sc16O24 | 11.878 | 4 | −512.31870 |  | 0.0277 |
| VASP | r2scan+rvv10 | 600 | Sc16O24 | 11.799 | 3 | −512.43558 | 0.030 | 0.0024 |
| VASP | r2scan+rvv10 | 600 | Sc16O24 | 11.799 | 8 | −512.43739 | 0.024 | 0.0014 |
| VASP | r2scan+rvv10 (spin) | 500 | Th1O2 | 14.642 | 10 | −97.56986 |  | 0.0000 |
| VASP | r2scan+rvv10 | 600 | Th1O2 | 14.566 | 8 | −97.57000 | 0.072 | 0.0000 |
| VASP | r2scan+rvv10 | 600 | Th1O2 | 14.566 | 22 | −97.57021 | 0.070 | 0.0000 |
| VASP | r2scan+rvv10 | 600 | S1H2 | 650.000 | 1 | −14.82476 | −0.001 | 0.0001 |
| VASP | r2scan+rvv10 | 600 | S1H2 | 650.000 | 1 | −14.82476 | −0.001 | 0.0002 |
| VASP | r2scan+rvv10 | 600 | O1H2 | 650.000 | 1 | −15.06425 | −0.002 | 0.0013 |
| VASP | r2scan+rvv10 | 600 | O1H2 | 650.000 | 1 | −15.06427 | −0.002 | 0.0012 |
| VASP | r2scan+rvv10 (spin) | 500 | Pd16S7 | 15.830 | 4 | −399.06888 |  | 0.1348 |
| VASP | r2scan+rvv10 | 600 | Pd16S7 | 15.579 | 4 | −399.28824 | 0.075 | 0.0203 |
| VASP | r2scan+rvv10 (spin) | 500 | Pd16S7 | 15.579 | 8 | −399.13974 |  | 0.0645 |
| VASP | r2scan+rvv10 | 500 | Pd16S7 | 15.579 | 8 | −399.13974 |  | 0.0649 |
| VASP | r2scan+rvv10 | 600 | Pd16S7 | 15.579 | 10 | −399.31568 | 0.103 | 0.0898 |
| VASP | r2scan+rvv10 (spin) | 500 | Pd8S2 | 14.989 | 9 | −186.33672 |  | 0.0317 |
| VASP | r2scan+rvv10 | 600 | Pd8S2 | 14.718 | 12 | −186.47545 | 0.146 | 0.0094 |
| VASP | r2scan+rvv10 (spin) | 500 | Pd8S2 | 14.718 | 24 | −186.37345 |  | 0.0472 |
| VASP | r2scan+rvv10 | 500 | Pd8S2 | 14.718 | 24 | −186.37345 |  | 0.0467 |
| VASP | r2scan+rvv10 | 600 | Pd8S2 | 14.718 | 45 | −186.45482 | 0.196 | 0.0396 |
| VASP | r2scan+rvv10 (spin) | 500 | Sc4S6O24 | 14.946 | 4 | −316.73228 |  | 0.1380 |
| VASP | r2scan+rvv10 | 600 | Sc4S6O24 | 14.468 | 3 | −316.96531 | −0.044 | 0.0216 |
| VASP | r2scan+rvv10 | 600 | Sc4S6O24 | 14.468 | 10 | −316.96640 | −0.145 | 0.0193 |
